# More states and competing phases in DFT: CaAlSClO

DFT here is VASP in r²SCAN+rVV10.

CaAl12O19, as DFT relaxed it:
P63/mmc; a 5.552, b 5.552, c 21.744, α 90.0, β 90.0, γ 120.0
Ca 2d 0.333 0.667 0.750
Al 2b 0.000 0.000 0.250
Al 2a 0.000 0.000 0.000
Al 4f 0.667 0.333 0.809
Al 4f 0.667 0.333 0.972
Al 12k 0.832 0.664 0.110
O 6h 0.637 0.818 0.250
O 4e 0.000 0.000 0.850
O 4f 0.667 0.333 0.055
O 12k 0.497 0.993 0.851
O 12k 0.845 0.690 0.948
Ca has 12 O at 2.69–2.78 Å; Al has 3 to 6 O at 1.75–1.99 Å.

The relaxation of CaAl12O19 on the coarser k-mesh, printed by the script:
step   energy/eV  volume/Å³  force/(eV/Å)  pressure/GPa  cycles
   1  -618.83922    585.089        0.0527         -1.68       9
   2  -618.86615    580.421        0.0073        -0.024       9

VASP's OSZICAR for CaAl12O19, on the final 5×5×1 k-mesh:
       N       E                     dE             d eps       ncg     rms          rms(c)
DAV:   1    -0.619004977129E+03   -0.61900E+03   -0.12238E+01  3465   0.145E+01    0.653E+00
DAV:   2    -0.618900873005E+03    0.10410E+00   -0.72483E-01  3720   0.435E+00    0.598E+00
DAV:   3    -0.618877265561E+03    0.23607E-01   -0.13737E-01  3975   0.143E+00    0.416E+00
DAV:   4    -0.618879483882E+03   -0.22183E-02   -0.39594E-02  3720   0.995E-01    0.525E-01
DAV:   5    -0.618874992258E+03    0.44916E-02   -0.17114E-02  3915   0.508E-01    0.279E-01
DAV:   6    -0.618874981780E+03    0.10478E-04   -0.20279E-03  3720   0.196E-01    0.120E-01
DAV:   7    -0.618874834402E+03    0.14738E-03   -0.43822E-04  3900   0.102E-01    0.593E-02
DAV:   8    -0.618874820173E+03    0.14230E-04   -0.50335E-05  2550   0.308E-02
   1 F= -.61887482E+03 E0= -.61887482E+03  d E =-.904455E-19

CaAl4O7, as DFT relaxed it:
C2/c; a 12.803, b 8.853, c 5.436, α 90.0, β 106.4, γ 90.0
Ca 4e 0.000 0.195 0.750
Al 8f 0.121 0.559 0.744
Al 8f 0.663 0.414 0.804
O 8f 0.193 0.557 0.081
O 8f 0.119 0.745 0.647
O 8f 0.615 0.446 0.070
O 4e 0.000 0.532 0.250
Ca has 5 O at 2.32–2.41 Å; Al has 4 O at 1.72–1.80 Å.

The relaxation of CaAl4O7 on the coarser k-mesh, printed by the script:
step   energy/eV  volume/Å³  force/(eV/Å)  pressure/GPa  cycles
   1  -238.07928    298.668         0.072        -1.191      13
   2  -238.09231    295.543        0.0085        -0.031      10

VASP's OSZICAR for CaAl4O7, on the final 5×3×3 k-mesh:
       N       E                     dE             d eps       ncg     rms          rms(c)
DAV:   1    -0.238095716989E+03   -0.23810E+03   -0.46291E+00  4480   0.157E+01    0.429E+00
DAV:   2    -0.238098666843E+03   -0.29499E-02   -0.23880E-01  5312   0.373E+00    0.369E+00
DAV:   3    -0.238095095101E+03    0.35717E-02   -0.52172E-02  5400   0.145E+00    0.200E+00
DAV:   4    -0.238093579166E+03    0.15159E-02   -0.11105E-02  4896   0.903E-01    0.168E-01
DAV:   5    -0.238093385830E+03    0.19334E-03   -0.88231E-04  4976   0.208E-01    0.107E-01
DAV:   6    -0.238093261962E+03    0.12387E-03   -0.24619E-04  4992   0.125E-01    0.504E-02
DAV:   7    -0.238093279130E+03   -0.17167E-04   -0.35168E-05  3840   0.480E-02    0.159E-02
DAV:   8    -0.238093285473E+03   -0.63438E-05   -0.10248E-05  2504   0.344E-02
   1 F= -.23809329E+03 E0= -.23809329E+03  d E =-.176907E-14

CaAl2O4, as DFT relaxed it:
P21/m; a 5.547, b 3.748, c 7.031, α 90.0, β 101.4, γ 90.0
Ca 2e 0.269 0.250 0.572
Al 2e 0.154 0.250 0.129
Al 2e 0.656 0.250 0.113
O 2e 0.057 0.750 0.693
O 2e 0.142 0.750 0.072
O 2e 0.542 0.750 0.696
O 2e 0.357 0.250 0.925
Ca has 7 O at 2.32–2.46 Å; Al has 6 O at 1.87–1.99 Å.

The relaxation of CaAl2O4 on the coarser k-mesh, printed by the script:
step   energy/eV  volume/Å³  force/(eV/Å)  pressure/GPa  cycles
   1  -143.70298    144.572        0.0734        -1.552      10
   2  -143.71012    143.306        0.0039        -0.018      11

VASP's OSZICAR for CaAl2O4, on the final 6×4×4 k-mesh:
       N       E                     dE             d eps       ncg     rms          rms(c)
DAV:   1    -0.143785668188E+03   -0.14379E+03   -0.40158E+00  6920   0.204E+01    0.331E+00
DAV:   2    -0.143708922700E+03    0.76745E-01   -0.34059E-01  7464   0.924E+00    0.226E+00
DAV:   3    -0.143712873365E+03   -0.39507E-02   -0.15336E-01  8400   0.303E+00    0.163E+00
DAV:   4    -0.143715358357E+03   -0.24850E-02   -0.59662E-02  7576   0.315E+00    0.852E-01
DAV:   5    -0.143711083330E+03    0.42750E-02   -0.11329E-02  7320   0.159E+00    0.360E-01
DAV:   6    -0.143710856271E+03    0.22706E-03   -0.58061E-03  7664   0.539E-01    0.106E-01
DAV:   7    -0.143710920930E+03   -0.64659E-04   -0.42868E-04  7672   0.149E-01    0.131E-01
DAV:   8    -0.143710879660E+03    0.41270E-04   -0.34198E-05  7072   0.878E-02    0.932E-02
DAV:   9    -0.143710812797E+03    0.66863E-04   -0.21543E-04  8120   0.153E-01    0.694E-02
DAV:  10    -0.143710817087E+03   -0.42897E-05   -0.23465E-05  5320   0.425E-02    0.630E-02
DAV:  11    -0.143710817882E+03   -0.79536E-06   -0.20196E-06  3840   0.209E-02
   1 F= -.14371082E+03 E0= -.14371082E+03  d E =-.540131E-13

Al2S3, as DFT relaxed it:
I41/amd (origin choice 1); a 7.052, b 7.052, c 29.659, α 90.0, β 90.0, γ 90.0
Al 8e 0.500 0.000 0.920
Al 16h 0.771 0.500 0.543
Al 8d 0.250 0.500 0.875
S 16h 0.758 0.500 0.625
S 16h 0.500 0.770 0.712
S 16h 0.237 0.500 0.953
Al has 4 or 6 S at 2.26–2.51 Å.

The relaxation of Al2S3 on the coarser k-mesh, printed by the script:
step   energy/eV  volume/Å³  force/(eV/Å)  pressure/GPa  cycles
   1  -344.77332    743.526        0.0699        -0.763      11
   2  -344.75828    728.755        0.0747         0.934       8
   3  -344.79565      737.4        0.0064         0.094      10

VASP's OSZICAR for Al2S3, on the final 4×4×2 k-mesh:
       N       E                     dE             d eps       ncg     rms          rms(c)
DAV:   1    -0.345207377905E+03   -0.34521E+03   -0.87386E+00  3080   0.783E+00    0.693E+00
DAV:   2    -0.345219841329E+03   -0.12463E-01   -0.30704E-01  3520   0.148E+00    0.514E+00
DAV:   3    -0.345228678256E+03   -0.88369E-02   -0.12032E-01  3208   0.852E-01    0.116E+00
DAV:   4    -0.345224164283E+03    0.45140E-02   -0.27817E-02  3216   0.362E-01    0.576E-01
DAV:   5    -0.345224335409E+03   -0.17113E-03   -0.15412E-03  3792   0.886E-02    0.625E-01
DAV:   6    -0.345224367476E+03   -0.32067E-04   -0.52050E-05  2904   0.183E-02    0.649E-01
DAV:   7    -0.345224186673E+03    0.18080E-03   -0.84229E-04  3424   0.672E-02    0.116E+00
DAV:   8    -0.345225404306E+03   -0.12176E-02   -0.26054E-03  3464   0.125E-01    0.675E-01
DAV:   9    -0.345226145835E+03   -0.74153E-03   -0.80250E-04  3488   0.595E-02    0.142E+00
DAV:  10    -0.345225629462E+03    0.51637E-03   -0.13939E-04  3344   0.287E-02    0.114E+00
DAV:  11    -0.345225141868E+03    0.48759E-03   -0.23551E-04  3552   0.337E-02    0.791E-01
DAV:  12    -0.345224859230E+03    0.28264E-03   -0.14701E-04  3552   0.265E-02    0.534E-01
DAV:  13    -0.345224785582E+03    0.73648E-04   -0.19122E-05  1800   0.107E-02    0.452E-01
DAV:  14    -0.345224737899E+03    0.47683E-04   -0.10408E-05  1688   0.770E-03    0.403E-01
DAV:  15    -0.345224587193E+03    0.15071E-03   -0.88038E-05  3248   0.192E-02    0.188E-01
DAV:  16    -0.345224554227E+03    0.32966E-04   -0.19055E-05  1776   0.988E-03    0.126E-01
DAV:  17    -0.345224518188E+03    0.36039E-04   -0.10900E-05  1680   0.834E-03    0.495E-02
DAV:  18    -0.345224507795E+03    0.10393E-04   -0.68219E-06  1680   0.637E-03
   1 F= -.34522451E+03 E0= -.34522451E+03  d E =-.197480E-18

CaAl4S7, as DFT relaxed it:
Pmn21; a 14.997, b 6.202, c 5.977, α 90.0, β 90.0, γ 90.0
Ca 2a 0.500 0.582 0.659
Al 4b 0.620 0.153 0.898
Al 4b 0.250 0.667 0.908
S 2a 0.500 0.321 0.034
S 4b 0.882 0.778 0.030
S 4b 0.618 0.805 0.990
S 4b 0.747 0.316 0.024
Ca has 5 S at 2.77–2.99 Å; Al has 4 S at 2.22–2.30 Å.

The relaxation of CaAl4S7 on the coarser k-mesh, printed by the script:
step   energy/eV  volume/Å³  force/(eV/Å)  pressure/GPa  cycles
   1  -220.30181    570.298         0.084        -0.767      10
   2  -220.32568    558.968        0.0914        -0.364      10
   3  -220.33462    555.916        0.0093         0.094       9

VASP's OSZICAR for CaAl4S7, on the final 4×4×2 k-mesh:
       N       E                     dE             d eps       ncg     rms          rms(c)
DAV:   1    -0.220455084829E+03   -0.22046E+03   -0.52373E+00  4576   0.855E+00    0.524E+00
DAV:   2    -0.220420574922E+03    0.34510E-01   -0.37589E-01  5608   0.333E+00    0.385E+00
DAV:   3    -0.220408041700E+03    0.12533E-01   -0.17078E-01  4984   0.143E+00    0.132E+00
DAV:   4    -0.220409460593E+03   -0.14189E-02   -0.39786E-02  5232   0.786E-01    0.620E-01
DAV:   5    -0.220409639639E+03   -0.17905E-03   -0.47197E-03  5104   0.240E-01    0.241E-01
DAV:   6    -0.220409626794E+03    0.12845E-04   -0.64028E-04  5280   0.109E-01    0.166E-01
DAV:   7    -0.220409782680E+03   -0.15589E-03   -0.13844E-04  5640   0.475E-02    0.794E-02
DAV:   8    -0.220409697753E+03    0.84927E-04   -0.98863E-05  5136   0.306E-02    0.757E-02
DAV:   9    -0.220409715738E+03   -0.17984E-04   -0.12177E-05  2888   0.125E-02    0.487E-02
DAV:  10    -0.220409729398E+03   -0.13660E-04   -0.24113E-06  2600   0.133E-02    0.273E-02
DAV:  11    -0.220409737867E+03   -0.84696E-05   -0.12030E-06  2544   0.633E-03    0.142E-02
DAV:  12    -0.220409744967E+03   -0.70996E-05   -0.59993E-07  2496   0.706E-03
   1 F= -.22040974E+03 E0= -.22040974E+03  d E =-.503626E-25

Ca7SCl12, as DFT relaxed it:
R-3; a 14.142, b 14.142, c 9.816, α 90.0, β 90.0, γ 120.0
Ca 18f 0.142 0.960 0.831
Ca 3b 0.000 0.000 0.500
S 3a 0.000 0.000 0.000
Cl 18f 0.251 0.887 0.678
Cl 18f 0.128 0.960 0.328
Ca has 6 S/Cl at 2.70–2.87 Å.

The relaxation of Ca7SCl12 on the coarser k-mesh, printed by the script:
step   energy/eV  volume/Å³  force/(eV/Å)  pressure/GPa  cycles
   1  -212.89861     587.67        0.0574        -0.763       9
   2  -212.93959    575.994        0.0559        -0.327      11
   3  -212.95596     566.77        0.0089         0.063      11

VASP's OSZICAR for Ca7SCl12, on the final 3×3×3 k-mesh:
       N       E                     dE             d eps       ncg     rms          rms(c)
DAV:   1    -0.213261473412E+03   -0.21326E+03   -0.78693E+00  1952   0.138E+01    0.529E+00
DAV:   2    -0.213011293740E+03    0.25018E+00   -0.69063E-01  2008   0.520E+00    0.161E+00
DAV:   3    -0.212960637005E+03    0.50657E-01   -0.27644E-01  1976   0.178E+00    0.174E+00
DAV:   4    -0.212962354591E+03   -0.17176E-02   -0.22940E-02  2056   0.749E-01    0.548E-01
DAV:   5    -0.212959518611E+03    0.28360E-02   -0.13835E-02  2136   0.481E-01    0.224E-01
DAV:   6    -0.212959533291E+03   -0.14681E-04   -0.13927E-03  2168   0.207E-01    0.152E-01
DAV:   7    -0.212959569622E+03   -0.36330E-04   -0.21636E-04  1904   0.567E-02    0.556E-02
DAV:   8    -0.212959537505E+03    0.32117E-04   -0.14389E-04  1832   0.458E-02    0.798E-03
DAV:   9    -0.212959539425E+03   -0.19203E-05   -0.14501E-05  1360   0.170E-02
   1 F= -.21295954E+03 E0= -.21295954E+03  d E =-.233561E-21

Ca2SCl2, as DFT relaxed it:
C2/m; a 7.013, b 4.050, c 8.949, α 90.0, β 90.1, γ 90.0
Ca 4i 0.833 0.000 0.317
S 2d 0.500 0.000 0.500
Cl 4i 0.166 0.000 0.161
Ca has 6 S/Cl at 2.72–2.85 Å.

The relaxation of Ca2SCl2 on the coarser k-mesh, printed by the script:
step  energy/eV  volume/Å³  force/(eV/Å)  pressure/GPa  cycles
   1  -55.90793    136.073        0.0678        -0.722      10
   2  -55.92209    133.359        0.0762        -0.551      11
   3  -55.94126    128.813        0.0768        -0.268      10
   4  -55.94242    125.054        0.0388         0.274       9
   5  -55.94524    127.088        0.0144         0.086      10

VASP's OSZICAR for Ca2SCl2, on the final 7×7×3 k-mesh:
       N       E                     dE             d eps       ncg     rms          rms(c)
DAV:   1    -0.559907652669E+02   -0.55991E+02   -0.14902E+00  4312   0.638E+00    0.186E+00
DAV:   2    -0.559529627952E+02    0.37802E-01   -0.10918E-01  5464   0.243E+00    0.131E+00
DAV:   3    -0.559469403252E+02    0.60225E-02   -0.34559E-02  5576   0.830E-01    0.336E-01
DAV:   4    -0.559463595995E+02    0.58073E-03   -0.48686E-03  5592   0.420E-01    0.287E-01
DAV:   5    -0.559462092664E+02    0.15033E-03   -0.32964E-04  5760   0.107E-01    0.185E-01
DAV:   6    -0.559461072982E+02    0.10197E-03   -0.17680E-04  5560   0.775E-02    0.251E-02
DAV:   7    -0.559460994356E+02    0.78626E-05   -0.42726E-05  5592   0.376E-02    0.278E-02
DAV:   8    -0.559461013548E+02   -0.19191E-05   -0.10169E-05  5304   0.161E-02    0.755E-03
DAV:   9    -0.559461010429E+02    0.31186E-06   -0.88383E-07  2808   0.720E-03
   1 F= -.55946101E+02 E0= -.55946101E+02  d E =-.447506E-36
